# A pull to the peak of the stress for F1-1: Y12ZnSn4

Its self-consistent runs, the preliminary ones and those for corrections included. Energies and band edges depend on the cutoff and k-points, and different programs and functionals share no zero
| Program | Functional | Cutoff (eV) | Cell | Å³/atom | k-points | Energy (eV) | Pressure (GPa) | Largest force (eV/Å) |
| --- | --- | --- | --- | --- | --- | --- | --- | --- |
| Our DFT code | r2scan+rvv10 | 500 | Y12Zn1Sn4 | 28.722 | 27 | −73779.66462 | −0.005 | 0.0037 |
| Our DFT code | r2scan+rvv10 | 500 | Y12Zn1Sn4 | 28.722 | 60 | −73779.66636 | −0.007 | 0.0058 |
| Our DFT code | r2scan+rvv10 | 500 | Y12Zn1Sn4 | 28.847 | 46 | −73779.65469 | −0.286 | 0.0008 |
| Our DFT code | r2scan+rvv10 | 500 | Y12Zn1Sn4 | 29.210 | 46 | −73779.63599 | −0.962 | 0.0006 |
| Our DFT code | r2scan+rvv10 | 500 | Y12Zn1Sn4 | 29.036 | 46 | −73779.64326 | −0.632 | 0.0020 |
| Our DFT code | r2scan+rvv10 | 500 | Y12Zn1Sn4 | 28.845 | 46 | −73779.64366 | −0.332 | 0.0018 |
| Our DFT code | r2scan+rvv10 | 500 | Y12Zn1Sn4 | 28.835 | 46 | −73779.65487 | −0.252 | 0.0004 |
| Our DFT code | r2scan+rvv10 | 500 | Y12Zn1Sn4 | 29.156 | 46 | −73779.48259 | −0.877 | 0.0011 |
| Our DFT code | r2scan+rvv10 | 500 | Y12Zn1Sn4 | 29.203 | 46 | −73779.48357 | −0.957 | 0.0005 |
| Our DFT code | r2scan+rvv10 | 500 | Y12Zn1Sn4 | 29.653 | 46 | −73778.99758 | −1.686 | 0.0005 |
| Our DFT code | r2scan+rvv10 | 500 | Y12Zn1Sn4 | 29.685 | 46 | −73778.99868 | −1.735 | 0.0018 |
| Our DFT code | r2scan+rvv10 | 500 | Y12Zn1Sn4 | 30.124 | 46 | −73778.28502 | −2.288 | 0.0082 |
| Our DFT code | r2scan+rvv10 | 500 | Y12Zn1Sn4 | 30.158 | 46 | −73778.28500 | −2.344 | 0.0097 |
| Our DFT code | r2scan+rvv10 | 500 | Y12Zn1Sn4 | 30.591 | 46 | −73777.40813 | −2.760 | 0.0050 |
| Our DFT code | r2scan+rvv10 | 500 | Y12Zn1Sn4 | 30.601 | 46 | −73777.40769 | −2.771 | 0.0018 |
| Our DFT code | r2scan+rvv10 | 500 | Y12Zn1Sn4 | 31.005 | 46 | −73776.45336 | −3.022 | 0.0041 |
| Our DFT code | r2scan+rvv10 | 500 | Y12Zn1Sn4 | 31.370 | 46 | −73775.45205 | −3.094 | 0.0064 |
| Our DFT code | r2scan+rvv10 | 500 | Y12Zn1Sn4 | 31.458 | 46 | −73775.45581 | −3.221 | 0.0138 |
| Our DFT code | r2scan+rvv10 | 500 | Y12Zn1Sn4 | 31.874 | 46 | −73774.39517 | −3.250 | 0.0083 |
| Our DFT code | r2scan+rvv10 | 500 | Y12Zn1Sn4 | 32.021 | 46 | −73774.39753 | −3.332 | 0.0026 |
| Our DFT code | r2scan+rvv10 | 500 | Y12Zn1Sn4 | 32.221 | 46 | −73774.39142 | −3.388 | 0.0058 |
| Our DFT code | r2scan+rvv10 | 500 | Y12Zn1Sn4 | 32.968 | 46 | −73774.45163 | −2.394 | 0.0020 |
| Our DFT code | r2scan+rvv10 | 500 | Y12Zn1Sn4 | 33.127 | 46 | −73774.85248 | −2.597 | 0.0081 |
| Our DFT code | r2scan+rvv10 | 500 | Y12Zn1Sn4 | 32.883 | 46 | −73775.36438 | −2.443 | 0.0052 |
| Our DFT code | r2scan+rvv10 | 500 | Y12Zn1Sn4 | 32.433 | 46 | −73775.92048 | −2.149 | 0.0074 |
| Our DFT code | r2scan+rvv10 | 500 | Y12Zn1Sn4 | 31.794 | 46 | −73776.50253 | −1.867 | 0.0080 |
| Our DFT code | r2scan+rvv10 | 500 | Y12Zn1Sn4 | 31.156 | 46 | −73776.87696 | −1.488 | 0.0037 |
| Our DFT code | r2scan+rvv10 | 500 | Y12Zn1Sn4 | 30.322 | 46 | −73777.02016 | −0.647 | 0.0013 |
| Our DFT code | r2scan+rvv10 | 500 | Y12Zn1Sn4 | 30.300 | 46 | −73777.02623 | −0.586 | 0.0035 |
| Our DFT code | r2scan+rvv10 | 500 | Y12Zn1Sn4 | 30.278 | 46 | −73777.02764 | −0.550 | 0.0030 |
| Our DFT code | r2scan+rvv10 | 500 | Y12Zn1Sn4 | 30.291 | 46 | −73777.02773 | −0.573 | 0.0067 |
| Our DFT code | r2scan+rvv10 | 500 | Y12Zn1Sn4 | 31.841 | 46 | −73774.92804 | −3.334 | 0.0064 |
| Our DFT code | r2scan+rvv10 | 500 | Y12Zn1Sn4 | 32.596 | 46 | −73773.85301 | −3.359 | 0.0055 |
| Our DFT code | r2scan+rvv10 | 500 | Y12Zn1Sn4 | 32.626 | 46 | −73773.85084 | −3.328 | 0.0119 |
